# Excerpts of the magnetic runs: Mn2Si3S9O (part 1 of 2)

The nominal charges in Mn2Si3S9O are Mn +4, Si +4, S -2 and O -2.

Starting structure, polymorph F1 (state F1-1), as r²SCAN+rVV10 relaxed it
atoms  volume (Å³ an atom)
15     22.729

Our DFT code, linear response in r²SCAN+U, polymorph F1, in a first state, with U in = Mn 4.0 eV, cell repeated 1×1×1
Crystal: 15 atoms, lattice volume = 340.937 Å³
Mn (atom 13 and its equivalents): n₀ = 5.2147, χ₀ = -0.0635 eV⁻¹, χ = -0.0527 eV⁻¹, U = 3.212 eV
Mn (atom 14 and its equivalents): n₀ = 5.2264, χ₀ = -0.0684 eV⁻¹, χ = -0.0552 eV⁻¹, U = 3.479 eV

Our DFT code, linear response in r²SCAN+U, polymorph F1, in the lowest state of the search below, with U in = Mn 3.35 eV, cell repeated 1×1×1
Crystal: 15 atoms, lattice volume = 340.937 Å³
Mn (atom 13 and its equivalents): n₀ = 5.2294, χ₀ = -0.0701 eV⁻¹, χ = -0.0569 eV⁻¹, U = 3.280 eV
Mn (atom 14 and its equivalents): n₀ = 5.2415, χ₀ = -0.0754 eV⁻¹, χ = -0.0595 eV⁻¹, U = 3.543 eV

U by element, polymorph F1. The U used comes from the state before the last search, as the mean over that element's sites, and the last column is how far it moves when recalculated in that search's lowest state
element  U used (eV)  from             change (eV)
Mn       3.35         linear response  0.06

Occupation-matrix control in r²SCAN+U, polymorph F1, Mn with 3 electrons: 12 of 12 starts converged, and the lowest 10 end within 1 meV an ion of each other
above lowest (eV an ion)  gap (eV)  moments (μB)
0.0000                    2.13      Mn +4.41,+4.36

Our DFT code, U-ramping in r²SCAN+U, polymorph F1 (some columns)
ramp step   1: up U = 0.0000 eV  F+E_penalty+E_count = -18457.07770584 eV  (n_scf = 21, accepted)
ramp step   2: up U = 0.2500 eV  F+E_penalty+E_count = -18456.98253810 eV  (n_scf = 11, accepted)
ramp step   3: up U = 0.5000 eV  F+E_penalty+E_count = -18456.88972250 eV  (n_scf = 11, accepted)
ramp step   4: up U = 1.0000 eV  F+E_penalty+E_count = -18456.71088680 eV  (n_scf = 12, accepted)
ramp step   5: up U = 1.5000 eV  F+E_penalty+E_count = -18456.54070174 eV  (n_scf = 12, accepted)
ramp step   6: up U = 2.2500 eV  F+E_penalty+E_count = -18456.30064091 eV  (n_scf = 12, accepted)
ramp step   7: up U = 3.0000 eV  F+E_penalty+E_count = -18456.07756786 eV  (n_scf = 12, accepted)
ramp step   8: up U = 3.3500 eV  F+E_penalty+E_count = -18455.97890369 eV  (n_scf = 11, accepted)

The routes to the ground state at that U, polymorph F1. Each is named for its start, which the run is free to leave. The fillings tried have the nominal charge's count of electrons, or one within an electron of it. Where none of them beat the state that the search began with, an element's lowest filling is that state's
route                          E (eV)        gap (eV)  moments (μB)
lowest of all                  -18456.02817  2.26      Mn +4.39,-4.34
each element's lowest filling  -18455.9789   2.128     Mn +4.41,+4.36
Our code's search              -18456.02817  2.26      Mn +4.39,-4.34
U-ramping                      -18455.9789   2.127     Mn +4.41,+4.36

The state that goes on, after relaxation of the cell and atoms in r²SCAN+U+D4, polymorph F1
state      atoms  volume (Å³ an atom)  space group  E (eV)        gap (eV)  moments (μB)
filling 1  15     23.344               P1           -18457.61812  2.344     Mn +4.44,+4.40

The primitive cell to which the supercells and wavevectors below refer, and its spins, polymorph F1
a =   6.8543   0.0116   0.0232  (Å; length 6.854)
b =  -2.6434   6.5964  -0.0095  (Å; length 7.106)
c =  -0.9943  -2.2262   7.7362  (Å; length 8.111)
element  fractional position   moment (μB)
Mn       0.6803 0.9240 0.8249  +4.44
Mn       0.1658 0.5822 0.8087  +4.41

Collinear spin orders in r²SCAN+U, polymorph F1: the lowest 14 of 24, each against parallel spins in its own supercell (rows of the matrix on the primitive cell)
supercell    spins     above parallel (meV a primitive cell)  gap (eV)
100/010/002  uddu      -38.416                                2.56
100/010/003  ududdu    -38.292                                2.47
100/010/001  ud        -38.036                                2.43
110/021/002  udduuddu  -33.273                                2.55
100/020/001  uddu      -32.084                                2.54
100/012/004  ududdudu  -31.869                                2.47
100/011/002  uddu      -31.607                                2.39
110/030/001  ududdu    -31.168                                2.44
101/011/002  uddu      -28.230                                2.56
110/020/001  uddu      -27.792                                2.49
200/010/001  uudd      -21.294                                2.64
102/010/004  uuuudddd  -21.038                                2.57
101/010/002  uudd      -20.778                                2.51
200/010/001  uddu      -19.628                                2.53

The order that is called the lowest from here on, polymorph F1
uddu in 100/010/002

Heisenberg fit, E = −Σ J s·s′ over pairs of unit spins within 8.5 Å, polymorph F1: 24 orders, rms energy 24.576 meV, rms miss of an order that is left out 0.436 meV
pair   distance (Å)  pairs a cell  J (meV)  error (meV)
Mn–Mn  3.43–3.43     1             -8.819   0.047
Mn–Mn  4.67–4.67     1             -3.909   0.047
Mn–Mn  4.79–4.79     1             -6.025   0.050
Mn–Mn  6.83–6.83     1             -0.295   0.049
Mn–Mn  6.85–6.85     2             -0.172   0.025
Mn–Mn  7.11–7.11     2             -0.419   0.025
Mn–Mn  7.84–7.84     2             -0.082   0.023
Mn–Mn  7.94–7.94     1             -0.048   0.051
Mn–Mn  8.03–8.03     1             -0.033   0.051
Mn–Mn  8.11–8.11     2             -0.036   0.026

Our DFT code, HSE06, polymorph F1, the lowest order, run in supercell 100/010/002
Crystal: 30 atoms, lattice volume = 700.329 Å³
Magnetization: 0.0000 μB (102.0000 up, 102.0000 down)
Absolute magnetization: 19.5303 μB (∫|ρ↑−ρ↓|, with the PAW one-centre terms)
E sigma→0 (E₀):  -36812.472521 eV

Our DFT code, HSE06, polymorph F1, a rival (ud in 100/010/001), run in supercell 100/010/002
Crystal: 30 atoms, lattice volume = 700.329 Å³
Magnetization: 0.0000 μB (102.0000 up, 102.0000 down)
Absolute magnetization: 19.5341 μB (∫|ρ↑−ρ↓|, with the PAW one-centre terms)
E sigma→0 (E₀):  -36812.471485 eV

That rival above the lowest order, polymorph F1. It is the closest among the orders that fit one supercell with the lowest, kept their moments before the hybrid and differ from it in the fitted pairs' alignments. The hybrid's difference is rounded to a hundredth of a meV
functional  meV a primitive cell
r²SCAN+U    0.380
HSE06       0.520
other orders that lie below that rival in r²SCAN+U and weren't run in HSE06: 1, the nearest within 0.123 meV of the lowest

Classical Monte Carlo on the fitted couplings, without anisotropy, polymorph F1. The order parameter m is the root of the spins' share in their strongest wavevector, and the other columns are the largest cell's. χ is from the net moment's mean square with nothing subtracted, so in a cell with a net moment it grows with the cell
T (K)  m, 432 spins  m, 1600 spins  m, 4704 spins  C (k_B a spin)  χ (μB/T a spin)  net moment / saturation  wavevector
5.68   0.623         0.559          0.625          0.85            0.0352           0.003                    0 0 0.083
7.54   0.620         0.579          0.611          1.14            0.0266           0.003                    0 0 0.083
10     0.619         0.559          0.475          0.90            0.0254           0.003                    0 0 0.083
12.4   0.605         0.540          0.456          0.99            0.0254           0.004                    0 0 0.083
16.4   0.540         0.506          0.409          0.96            0.0238           0.004                    0 0 0.167
20.3   0.515         0.446          0.345          1.27            0.0249           0.005                    0 0 0.167
26.9   0.414         0.311          0.217          1.69            0.0254           0.005                    0 0 0.417
35.8   0.290         0.165          0.108          1.19            0.0255           0.006                    0 0 0.167
47.5   0.210         0.123          0.078          0.72            0.0269           0.007                    0 0 0.083
58.7   0.181         0.106          0.066          0.62            0.0255           0.008                    0 0 0.167

Peaks in that Monte Carlo, polymorph F1
spins  peak of m's variance (K)  maximum of smoothed C (K)  its height (k_B a spin)
432    2.6                       28.9                       1.76
1600   7.81                      25.1                       1.41
4704   17.87                     26.9                       1.55
peak of m's variance for 8 sets of couplings drawn from the fit's errors, each cooled through half as many temperatures, 432 spins (K): 9.98, 7.9, 13.82, 2.48, 11.03, 2.51, 9.26, 9.14
their standard deviation (K): 3.96
m at the lowest temperature (1.59 K), from the smallest cell to the largest: 0.735, 0.880, 0.928
the largest cell's strongest wavevector at the 38 temperatures below the peak: 0 0 0.083 at 18; 0 0 0 at 17; 0 0 0.167 at 2; 0 0 0.25 at 1
its highest m there: 0.928

The lowest order after its own relaxation in r²SCAN+U+D4, polymorph F1. A supercell has its own k-mesh, so this energy doesn't compare with the primitive cell's
state         atoms  volume (Å³ an atom)  space group  E (eV)        gap (eV)  moments (μB)
lowest order  30     23.327               P1           -36915.27954  2.627     Mn +4.42,-4.38,-4.42,+4.38



Our DFT code, the lowest of the runs with spin–orbit coupling, polymorph F1. Fully relativistic potentials give this energy a zero of its own.
Magnetization: |M| = 0.0000 μB,  M = (+0.0000, +0.0000, +0.0000) μB
E sigma→0 (E₀):  -36901.215040 eV
--- Hubbard shell moments (per corrected site; Tr N in electrons; μ in μ_B) ---
  shell 0 (Mn): Tr N=5.2285  μ_S=(+3.9517, -2.5363, +0.4590)  μ_L=(+0.0021, -0.0019, +0.0000)  μ=(+3.9538, -2.5382, +0.4591)
  shell 1 (Mn): Tr N=5.2374  μ_S=(-3.9363, +2.5265, -0.4573)  μ_L=(-0.0023, +0.0013, -0.0004)  μ=(-3.9386, +2.5278, -0.4576)
  shell 2 (Mn): Tr N=5.2285  μ_S=(-3.9517, +2.5363, -0.4590)  μ_L=(-0.0021, +0.0019, -0.0000)  μ=(-3.9538, +2.5382, -0.4591)
  shell 3 (Mn): Tr N=5.2374  μ_S=(+3.9363, -2.5265, +0.4573)  μ_L=(+0.0023, -0.0013, +0.0004)  μ=(+3.9386, -2.5278, +0.4576)



Our DFT code, high-frequency dielectric tensor by linear response in HSE06, polymorph F1, and the hybrid's share of exact exchange
  3.864    0.055    0.263
  0.055    4.077    0.366
  0.263    0.366    3.926
3 / trace = 3 / 11.867 = 0.253
Our DFT code warned that the k-mesh looks too coarse for this response.

On the structure relaxed in r2SCAN+EpsX+D4, polymorph F1 (30 atoms, P1, 22.933 Å³ an atom). The gaps are between the points of a coarse k-mesh, and so are upper limits
method and order                E (eV)        gap (eV)  net moment (μB)  moments (μB)
r2SCAN+EpsX+D4, lowest order    -36909.51445  4.366     0.0              Mn +4.39,-4.36,-4.39,+4.36
r2SCAN+EpsX+D4, parallel spins  -36909.36067  4.121     20.0             Mn +4.42,+4.39,+4.42,+4.39
HSE06+D4, lowest order          -36819.75643  3.331     0.0              Mn +4.34,-4.30,-4.34,+4.30

The lowest order's own cell after that relaxation, and its moments over 0.3 μB, polymorph F1
a =   6.7934  -0.0357  -0.0050  (Å; length 6.794)
b =  -2.6656   6.5587   0.0209  (Å; length 7.080)
c =   2.1240   2.1678  15.4789  (Å; length 15.774)
element  fractional position   moment (μB)
Mn       0.2625 0.5052 0.4143  +4.39
Mn       0.7628 0.1812 0.4062  -4.36
Mn       0.7625 0.0052 0.9143  -4.39
Mn       0.2628 0.6812 0.9062  +4.36

Starting structure, polymorph F2 (state F2-1), as r²SCAN+rVV10 relaxed it
atoms  volume (Å³ an atom)
30     22.582

Our DFT code, linear response in r²SCAN+U, polymorph F2, in a first state, with U in = Mn 4.0 eV, cell repeated 1×1×1
Crystal: 30 atoms, lattice volume = 677.469 Å³
Mn (atom 26 and its equivalents): n₀ = 5.2025, χ₀ = -0.0605 eV⁻¹, χ = -0.0509 eV⁻¹, U = 3.117 eV
Mn (atom 27 and its equivalents): n₀ = 5.2184, χ₀ = -0.0678 eV⁻¹, χ = -0.0548 eV⁻¹, U = 3.483 eV
Mn (atom 28 and its equivalents): n₀ = 5.2071, χ₀ = -0.0607 eV⁻¹, χ = -0.0510 eV⁻¹, U = 3.151 eV
Mn (atom 29 and its equivalents): n₀ = 5.2257, χ₀ = -0.0681 eV⁻¹, χ = -0.0551 eV⁻¹, U = 3.456 eV

Our DFT code, linear response in r²SCAN+U, polymorph F2, in the lowest state of the search below, with U in = Mn 3.3 eV, cell repeated 1×1×1
Crystal: 30 atoms, lattice volume = 677.469 Å³
Mn (atom 26 and its equivalents): n₀ = 5.2180, χ₀ = -0.0674 eV⁻¹, χ = -0.0554 eV⁻¹, U = 3.196 eV
Mn (atom 27 and its equivalents): n₀ = 5.2348, χ₀ = -0.0756 eV⁻¹, χ = -0.0596 eV⁻¹, U = 3.547 eV
Mn (atom 28 and its equivalents): n₀ = 5.2224, χ₀ = -0.0674 eV⁻¹, χ = -0.0554 eV⁻¹, U = 3.231 eV
Mn (atom 29 and its equivalents): n₀ = 5.2421, χ₀ = -0.0757 eV⁻¹, χ = -0.0597 eV⁻¹, U = 3.526 eV

U by element, polymorph F2. The U used comes from the state before the last search, as the mean over that element's sites, and the last column is how far it moves when recalculated in that search's lowest state
element  U used (eV)  from             change (eV)
Mn       3.3          linear response  0.08

Occupation-matrix control in r²SCAN+U, polymorph F2, Mn with 3 electrons: 12 of 12 starts converged, and the lowest 10 end within 1 meV an ion of each other
above lowest (eV an ion)  gap (eV)  moments (μB)
0.0000                    2.34      Mn |m| 4.34 to 4.45

Our DFT code, U-ramping in r²SCAN+U, polymorph F2 (some columns)
ramp step   1: up U = 0.0000 eV  F+E_penalty+E_count = -36913.85645017 eV  (n_scf = 24, accepted)
ramp step   2: up U = 0.2500 eV  F+E_penalty+E_count = -36913.67168049 eV  (n_scf = 12, accepted)
ramp step   3: up U = 0.5000 eV  F+E_penalty+E_count = -36913.49152182 eV  (n_scf = 12, accepted)
ramp step   4: up U = 1.0000 eV  F+E_penalty+E_count = -36913.14452595 eV  (n_scf = 12, accepted)
ramp step   5: up U = 1.5000 eV  F+E_penalty+E_count = -36912.81448602 eV  (n_scf = 12, accepted)
ramp step   6: up U = 2.2500 eV  F+E_penalty+E_count = -36912.34924077 eV  (n_scf = 12, accepted)
ramp step   7: up U = 3.0000 eV  F+E_penalty+E_count = -36911.91725778 eV  (n_scf = 12, accepted)
ramp step   8: up U = 3.3000 eV  F+E_penalty+E_count = -36911.75318290 eV  (n_scf = 11, accepted)

The routes to the ground state at that U, polymorph F2. Each is named for its start, which the run is free to leave. The fillings tried have the nominal charge's count of electrons, or one within an electron of it. Where none of them beat the state that the search began with, an element's lowest filling is that state's
route                          E (eV)        gap (eV)  moments (μB)
lowest of all                  -36911.84432  2.453     Mn -4.42,+4.31,-4.43,+4.36
each element's lowest filling  -36911.75318  2.342     Mn +4.44,+4.34,+4.45,+4.38
Our code's search              -36911.84432  2.453     Mn -4.42,+4.31,-4.43,+4.36
U-ramping                      -36911.75318  2.341     Mn +4.44,+4.34,+4.45,+4.38

The state that goes on, after relaxation of the cell and atoms in r²SCAN+U+D4, polymorph F2
state      atoms  volume (Å³ an atom)  space group  E (eV)        gap (eV)  moments (μB)
filling 1  30     23.14                P1           -36914.98977  2.489     Mn +4.48,+4.39,+4.49,+4.43

The primitive cell to which the supercells and wavevectors below refer, and its spins, polymorph F2
a =   7.0601  -0.0000  -0.0014  (Å; length 7.060)
b =   2.9647   8.8915  -0.0415  (Å; length 9.373)
c =   0.4369   2.3443  11.0477  (Å; length 11.302)
element  fractional position   moment (μB)
Mn       0.8175 0.2315 0.9214  +4.48
Mn       0.9065 0.4870 0.6793  +4.39
Mn       0.2886 0.7449 0.4320  +4.49
Mn       0.4079 0.9923 0.1813  +4.43

Collinear spin orders in r²SCAN+U, polymorph F2: the lowest 14 of 44, each against parallel spins in its own supercell (rows of the matrix on the primitive cell)
supercell    spins     above parallel (meV a primitive cell)  gap (eV)
100/011/002  ududdudu  -67.299                                2.66
100/010/001  udud      -66.769                                2.57
100/010/002  uduududd  -59.308                                2.57
110/020/001  ududdudu  -58.473                                2.66
101/010/002  ududdudu  -57.914                                2.56
101/011/002  uduududd  -52.601                                2.65
101/011/002  ududdudu  -52.368                                2.62
100/010/002  ududdudu  -50.792                                2.50
100/010/002  udduduud  -49.671                                2.58
101/011/002  udduduud  -49.190                                2.65
110/020/001  uduududd  -46.263                                2.62
101/010/002  uduududd  -45.648                                2.55
100/010/002  uududdud  -43.447                                2.58
100/011/002  uduududd  -43.247                                2.60

The order that is called the lowest from here on, polymorph F2
ududdudu in 100/011/002

Heisenberg fit, E = −Σ J s·s′ over pairs of unit spins within 8.25 Å, polymorph F2: 44 orders, rms energy 40.181 meV, rms miss of an order that is left out 0.630 meV
pair   distance (Å)  pairs a cell  J (meV)  error (meV)
Mn–Mn  3.43–3.43     1             -11.201  0.059
Mn–Mn  3.53–3.53     1             -3.628   0.059
Mn–Mn  4.66–4.66     1             -2.089   0.060
Mn–Mn  4.77–4.77     1             -2.606   0.059
Mn–Mn  4.83–4.83     1             -5.766   0.060
Mn–Mn  4.92–4.92     1             -6.795   0.062
Mn–Mn  6.45–6.45     1             -0.498   0.061
Mn–Mn  6.60–6.60     1             -0.745   0.062
Mn–Mn  6.80–6.80     1             -0.192   0.065
Mn–Mn  6.82–6.83     2             -0.153   0.036
Mn–Mn  6.86–6.86     1             -0.058   0.068
Mn–Mn  7.06–7.06     4             -0.336   0.015
Mn–Mn  7.68–7.68     1             -0.045   0.060
Mn–Mn  7.84–7.86     2             -0.042   0.043
Mn–Mn  7.91–7.92     3             -0.046   0.034
Mn–Mn  8.01–8.01     1             -0.068   0.058
Mn–Mn  8.03–8.03     1             -0.034   0.059
Mn–Mn  8.05–8.05     1             -0.054   0.059
Mn–Mn  8.12–8.12     1             0.002    0.057
Mn–Mn  8.15–8.15     1             -0.072   0.056

Our DFT code, HSE06, polymorph F2, the lowest order, run in supercell 100/011/002
Crystal: 60 atoms, lattice volume = 1388.404 Å³
Magnetization: 0.0000 μB (204.0000 up, 204.0000 down)
Absolute magnetization: 39.0966 μB (∫|ρ↑−ρ↓|, with the PAW one-centre terms)
E sigma→0 (E₀):  -73624.292119 eV

Our DFT code, HSE06, polymorph F2, a rival (udud in 100/010/001), run in supercell 100/011/002
Crystal: 60 atoms, lattice volume = 1388.404 Å³
Magnetization: 0.0000 μB (204.0000 up, 204.0000 down)
Absolute magnetization: 39.0988 μB (∫|ρ↑−ρ↓|, with the PAW one-centre terms)
E sigma→0 (E₀):  -73624.290602 eV

That rival above the lowest order, polymorph F2. It is the closest among the orders that fit one supercell with the lowest, kept their moments before the hybrid and differ from it in the fitted pairs' alignments. The hybrid's difference is rounded to a hundredth of a meV
functional  meV a primitive cell
r²SCAN+U    0.530
HSE06       0.760

Classical Monte Carlo on the fitted couplings, without anisotropy, polymorph F2. The order parameter m is the root of the spins' share in their strongest wavevector, and the other columns are the largest cell's. χ is from the net moment's mean square with nothing subtracted, so in a cell with a net moment it grows with the cell
T (K)  m, 384 spins  m, 1152 spins  m, 3840 spins  C (k_B a spin)  χ (μB/T a spin)  net moment / saturation  wavevector
5      0.843         0.890          0.891          1.09            0.202            0.008                    0 0 0
6.54   0.837         0.826          0.851          1.06            0.156            0.008                    0 0 0
8.68   0.750         0.750          0.801          1.05            0.108            0.007                    0 0 0
10.7   0.711         0.694          0.722          0.89            0.0793           0.007                    0 0 0
14.2   0.613         0.611          0.631          1.28            0.0583           0.007                    0 0 0
18.9   0.507         0.424          0.328          1.42            0.035            0.006                    0 0 0
23.4   0.393         0.295          0.161          1.20            0.0336           0.006                    0 0.1 0.125
31     0.264         0.175          0.107          0.98            0.0362           0.007                    0 0.1 0.125
41.2   0.222         0.141          0.085          0.77            0.0322           0.008                    0 0 0.125

Peaks in that Monte Carlo, polymorph F2
spins  peak of m's variance (K)  maximum of smoothed C (K)  its height (k_B a spin)
384    21.47                     21.8                       1.42
1152   11.08                     21.8                       1.48
3840   16.46                     20                         1.43
peak of m's variance for 8 sets of couplings drawn from the fit's errors, each cooled through half as many temperatures, 384 spins (K): 6.48, 21.15, 14.89, 9.81, 3.03, 4.17, 6.35, 10.83
their standard deviation (K): 6.05
m at the lowest temperature (1.71 K), from the smallest cell to the largest: 0.957, 0.959, 0.963
the largest cell's strongest wavevector at the 36 temperatures below the peak: 0 0 0 at 36
its highest m there: 0.963

The lowest order after its own relaxation in r²SCAN+U+D4, polymorph F2. A supercell has its own k-mesh, so this energy doesn't compare with the primitive cell's
state         atoms  volume (Å³ an atom)  space group  E (eV)        gap (eV)  moments (μB)
lowest order  60     23.048               P1           -73830.13403  2.655     Mn +4.45,-4.36,+4.46,-4.40,-4.45,+4.36,-4.46,+4.40



Our DFT code, the lowest of the runs with spin–orbit coupling, polymorph F2. Fully relativistic potentials give this energy a zero of its own.
Magnetization: |M| = 0.0000 μB,  M = (-0.0000, +0.0000, +0.0000) μB
E sigma→0 (E₀):  -73801.921770 eV
--- Hubbard shell moments (per corrected site; Tr N in electrons; μ in μ_B) ---
  shell 0 (Mn): Tr N=5.2202  μ_S=(+3.8311, -1.4527, +2.3675)  μ_L=(+0.0024, -0.0004, +0.0011)  μ=(+3.8335, -1.4532, +2.3686)
  shell 1 (Mn): Tr N=5.2334  μ_S=(-3.8056, +1.4431, -2.3517)  μ_L=(-0.0020, +0.0010, -0.0015)  μ=(-3.8076, +1.4441, -2.3532)
  shell 2 (Mn): Tr N=5.2213  μ_S=(+3.8299, -1.4523, +2.3667)  μ_L=(+0.0023, -0.0004, +0.0011)  μ=(+3.8322, -1.4527, +2.3678)
  shell 3 (Mn): Tr N=5.2367  μ_S=(-3.8070, +1.4436, -2.3526)  μ_L=(-0.0021, +0.0010, -0.0013)  μ=(-3.8091, +1.4446, -2.3539)
  shell 4 (Mn): Tr N=5.2202  μ_S=(-3.8311, +1.4527, -2.3675)  μ_L=(-0.0024, +0.0004, -0.0011)  μ=(-3.8335, +1.4532, -2.3686)
  (the other shells' lines are left out)



Our DFT code, high-frequency dielectric tensor by linear response in HSE06, polymorph F2, and the hybrid's share of exact exchange
  4.006   -0.061    0.117
 -0.061    4.208   -0.221
  0.117   -0.221    3.696
3 / trace = 3 / 11.909 = 0.252
Our DFT code warned that the k-mesh looks too coarse for this response.

On the structure relaxed in r2SCAN+EpsX+D4, polymorph F2 (60 atoms, P1, 22.618 Å³ an atom). The gaps are between the points of a coarse k-mesh, and so are upper limits
method and order                E (eV)        gap (eV)  net moment (μB)  moments (μB)
r2SCAN+EpsX+D4, lowest order    -73818.59067  4.473     0.0              Mn +4.43,-4.34,+4.44,-4.39,-4.43,+4.34,-4.44,+4.39
r2SCAN+EpsX+D4, parallel spins  -73818.31365  4.169     40.0             Mn +4.46,+4.37,+4.47,+4.41,+4.46,+4.37,+4.47,+4.41
HSE06+D4, lowest order          -73639.05964  3.44      0.0              Mn +4.38,-4.28,+4.39,-4.33,-4.38,+4.28,-4.39,+4.33

The lowest order's own cell after that relaxation, and its moments over 0.3 μB, polymorph F2
a =  -6.9973  -0.0005  -0.0228  (Å; length 6.997)
b =   2.4678   6.4535 -10.9425  (Å; length 12.941)
c =  -3.4100 -11.2459 -10.9818  (Å; length 16.084)
element  fractional position   moment (μB)
Mn       0.1784 0.1562 0.9241  +4.43
Mn       0.0935 0.4013 0.9190  -4.34
Mn       0.7059 0.6572 0.9126  +4.44
Mn       0.5920 0.9046 0.9137  -4.39
Mn       0.1784 0.6562 0.4241  -4.43
Mn       0.0935 0.9013 0.4190  +4.34
Mn       0.7059 0.1572 0.4126  -4.44
Mn       0.5920 0.4046 0.4137  +4.39

Starting structure, polymorph F3-2, as r²SCAN+rVV10 relaxed it
atoms  volume (Å³ an atom)
60     23.032

Our DFT code, linear response in r²SCAN+U, polymorph F3-2, in a first state, with U in = Mn 4.0 eV, cell repeated 1×1×1
Crystal: 60 atoms, lattice volume = 1381.915 Å³
Mn (atom 52 and its equivalents): n₀ = 5.2200, χ₀ = -0.0646 eV⁻¹, χ = -0.0533 eV⁻¹, U = 3.286 eV
Mn (atom 53 and its equivalents): n₀ = 5.2134, χ₀ = -0.0670 eV⁻¹, χ = -0.0542 eV⁻¹, U = 3.519 eV
Mn (atom 54 and its equivalents): n₀ = 5.2214, χ₀ = -0.0648 eV⁻¹, χ = -0.0534 eV⁻¹, U = 3.289 eV
Mn (atom 55 and its equivalents): n₀ = 5.2289, χ₀ = -0.0696 eV⁻¹, χ = -0.0559 eV⁻¹, U = 3.516 eV
Mn (atom 56 and its equivalents): n₀ = 5.2105, χ₀ = -0.0631 eV⁻¹, χ = -0.0524 eV⁻¹, U = 3.246 eV
Mn (atom 57 and its equivalents): n₀ = 5.2137, χ₀ = -0.0665 eV⁻¹, χ = -0.0540 eV⁻¹, U = 3.501 eV
Mn (atom 58 and its equivalents): n₀ = 5.2154, χ₀ = -0.0643 eV⁻¹, χ = -0.0531 eV⁻¹, U = 3.262 eV
Mn (atom 59 and its equivalents): n₀ = 5.2135, χ₀ = -0.0665 eV⁻¹, χ = -0.0540 eV⁻¹, U = 3.487 eV

Our DFT code, linear response in r²SCAN+U, polymorph F3-2, in the lowest state of the search below, with U in = Mn 3.39 eV, cell repeated 1×1×1
Crystal: 60 atoms, lattice volume = 1381.915 Å³
Mn (atom 52 and its equivalents): n₀ = 5.2338, χ₀ = -0.0708 eV⁻¹, χ = -0.0572 eV⁻¹, U = 3.350 eV
Mn (atom 53 and its equivalents): n₀ = 5.2276, χ₀ = -0.0738 eV⁻¹, χ = -0.0584 eV⁻¹, U = 3.572 eV
Mn (atom 54 and its equivalents): n₀ = 5.2353, χ₀ = -0.0709 eV⁻¹, χ = -0.0573 eV⁻¹, U = 3.351 eV
Mn (atom 55 and its equivalents): n₀ = 5.2433, χ₀ = -0.0763 eV⁻¹, χ = -0.0599 eV⁻¹, U = 3.576 eV
Mn (atom 56 and its equivalents): n₀ = 5.2242, χ₀ = -0.0693 eV⁻¹, χ = -0.0563 eV⁻¹, U = 3.310 eV
Mn (atom 57 and its equivalents): n₀ = 5.2277, χ₀ = -0.0732 eV⁻¹, χ = -0.0581 eV⁻¹, U = 3.556 eV
Mn (atom 58 and its equivalents): n₀ = 5.2292, χ₀ = -0.0705 eV⁻¹, χ = -0.0571 eV⁻¹, U = 3.325 eV
Mn (atom 59 and its equivalents): n₀ = 5.2275, χ₀ = -0.0731 eV⁻¹, χ = -0.0581 eV⁻¹, U = 3.541 eV
